# Powder patterns and thermal motion: LiInAgAuI6, polymorph S109

DFT here is VASP in r²SCAN+rVV10.

The nominal charges in LiInAgAuI6 are Li +1, In +3, Ag +1, Au +1 and I -1.

Conventional cell of polymorph S109 at 300 K, from DFT's static cell and the learned potential's expansion by zero-point and thermal motion together
| Space group | a (Å) | b | c | α (°) | β | γ |
| --- | --- | --- | --- | --- | --- | --- |
| P1 | 6.320 | 7.719 | 18.088 | 78.1 | 79.5 | 65.9 |

Its highest X-ray peaks from 2θ = 3.1° to 70°, simulated for a wavelength of 1.5406 Å and lines 0.12° wide, each given by the reflection that adds the most at its top, and how far the learned potential's own cell would shift that
| h k l | d (Å) | 2θ (°) | Peak's height (highest = 100) | Shift in 2θ (°) |
| --- | --- | --- | --- | --- |
| 0 0 1 | 17.595 | 5.02 | 18 | 0.06 |
| 0 1 −1 | 6.179 | 14.32 | 21 | 0.43 |
| 1 2 2 | 3.696 | 24.06 | 100 | 0.20 |
| 1 1 −3 | 3.665 | 24.27 | 32 | 0.27 |
| 0 1 5 | 3.345 | 26.63 | 23 | 0.14 |
| 2 −1 3 | 2.215 | 40.71 | 14 | 0.48 |

Mean square displacements in S109 at 300 K, in the learned potential (Å²)
| Li | Ag | In | I | Au |
| --- | --- | --- | --- | --- |
| 0.0631 | 0.0601 | 0.0364 | 0.0477 | 0.0466 |

Limits and warnings
Texture, absorption, anomalous scattering and diffuse scattering are left out.
Neutrons are strongly absorbed by natural In, and that absorption is left out.
In S109 42% of the rms force at 300 K isn't harmonic, so its values at that temperature and above are rough.
No separate long-range electric term is added to the phonons, so the splitting of longitudinal from transverse optical modes is missing at Γ and rough near it.
